# A search for the first reaction for F2-1: Cs15Na3Nb2V2AsPO24

Its self-consistent runs, the preliminary ones and those for corrections included. Energies and band edges depend on the cutoff and k-points, and different programs and functionals share no zero
| Program | Functional | Cutoff (eV) | Cell | Å³/atom | k-points | Energy (eV) | Pressure (GPa) | Largest force (eV/Å) |
| --- | --- | --- | --- | --- | --- | --- | --- | --- |
| VASP | r2scan+rvv10 (spin) | 500 | Cs12As4O16 | 23.430 | 5 | −525.66112 |  | 0.0414 |
| VASP | r2scan+rvv10 | 600 | Cs12As4O16 | 22.895 | 3 | −525.65860 | 0.043 | 0.0133 |
| VASP | r2scan+rvv10 | 600 | Cs12As4O16 | 22.895 | 12 | −525.66945 | 0.017 | 0.0095 |
| VASP | r2scan+rvv10 (spin) | 500 | Cs12Nb4O16 | 24.878 | 5 | −588.49510 |  | 0.0682 |
| VASP | r2scan+rvv10 | 600 | Cs12Nb4O16 | 24.163 | 4 | −588.59347 | 0.009 | 0.0232 |
| VASP | r2scan+rvv10 | 600 | Cs12Nb4O16 | 24.163 | 12 | −588.59576 | 0.011 | 0.0218 |
| VASP | r2scan+rvv10 (spin) | 500 | Cs4Na2P2O8 | 18.113 | 10 | −214.51287 |  | 0.0725 |
| VASP | r2scan+rvv10 | 600 | Cs4Na2P2O8 | 17.588 | 6 | −214.56288 | −0.027 | 0.0386 |
| VASP | r2scan+rvv10 | 600 | Cs4Na2P2O8 | 17.588 | 25 | −214.56293 | −0.001 | 0.0360 |
| VASP | r2scan+rvv10 (spin) | 500 | Cs4Na2V2O8 | 19.422 | 8 | −228.26300 |  | 0.3905 |
| VASP | r2scan+rvv10 | 600 | Cs4Na2V2O8 | 18.860 | 6 | −228.35001 | −0.008 | 0.0118 |
| VASP | r2scan+rvv10 | 600 | Cs4Na2V2O8 | 18.860 | 25 | −228.34978 | 0.032 | 0.0112 |
| VASP | r2scan+rvv10 (spin) | 500 | Al10O16 | 9.125 | 8 | −240.58110 |  | 0.3450 |
| VASP | r2scan+rvv10 (spin) | 600 | Al10O16 | 9.067 | 8 | −240.60409 | 0.069 | 0.0064 |
| VASP | r2scan+rvv10 | 500 | Al10O16 | 9.067 | 10 | −240.20850 |  | 0.4607 |
| VASP | r2scan+rvv10 (spin) | 500 | Al10O16 | 9.067 | 10 | −240.61186 |  | 0.0063 |
| VASP | r2scan+rvv10 (spin) | 500 | Al10O16 | 9.067 | 10 | −240.59540 |  | 0.0713 |
| VASP | r2scan+rvv10 (spin) | 500 | Al10O16 | 9.067 | 18 | −240.40103 |  | 0.2468 |
| VASP | r2scan+rvv10 (spin) | 600 | Al10O16 | 9.067 | 24 | −240.60616 | 0.078 | 0.0062 |
| VASP | r2scan+rvv10 (spin) | 500 | Al4O6 | 8.514 | 13 | −95.09788 |  | 0.0294 |
| VASP | r2scan+rvv10 | 600 | Al4O6 | 8.441 | 10 | −95.10422 | 0.030 | 0.0027 |
| VASP | r2scan+rvv10 | 600 | Al4O6 | 8.441 | 32 | −95.10554 | 0.064 | 0.0028 |
| VASP | r2scan+rvv10 (spin) | 500 | Al4O6 | 9.364 | 20 | −94.79500 |  | 0.0631 |
| VASP | r2scan+rvv10 | 600 | Al4O6 | 9.300 | 13 | −94.79479 | 0.026 | 0.0050 |
| VASP | r2scan+rvv10 | 600 | Al4O6 | 9.300 | 69 | −94.79680 | 0.010 | 0.0049 |
| VASP | r2scan+rvv10 (spin) | 500 | Al16O24 | 8.998 | 8 | −379.15759 |  | 0.0680 |
| VASP | r2scan+rvv10 | 600 | Al16O24 | 8.921 | 6 | −379.18509 | −0.019 | 0.0153 |
| VASP | r2scan+rvv10 | 600 | Al16O24 | 8.921 | 18 | −379.18873 | 0.033 | 0.0154 |
| VASP | r2scan+rvv10 (spin) | 500 | Al22Cs2O34 | 10.818 | 4 | −586.74289 |  | 0.0992 |
| VASP | r2scan+rvv10 | 600 | Al22Cs2O34 | 10.723 | 3 | −586.72062 | 0.023 | 0.0116 |
| VASP | r2scan+rvv10 | 600 | Al22Cs2O34 | 10.723 | 12 | −586.72657 | 0.029 | 0.0113 |
| VASP | r2scan+rvv10 (spin) | 500 | Cs2Al2O4 | 16.737 | 8 | −111.67839 |  | 0.0000 |
| VASP | r2scan+rvv10 | 600 | Cs2Al2O4 | 16.588 | 4 | −111.67132 | 0.107 | 0.0000 |
| VASP | r2scan+rvv10 | 600 | Cs2Al2O4 | 16.588 | 16 | −111.67338 | 0.103 | 0.0000 |
| VASP | r2scan+rvv10 (spin) | 500 | Cs8Nb8O24 | 18.853 | 5 | −666.88690 |  | 0.0535 |
| VASP | r2scan+rvv10 | 600 | Cs8Nb8O24 | 18.565 | 4 | −666.98255 | 0.006 | 0.0180 |
| VASP | r2scan+rvv10 | 600 | Cs8Nb8O24 | 18.565 | 15 | −666.98409 | 0.011 | 0.0182 |
| VASP | r2scan+rvv10 (spin) | 500 | Cs12P4O16 | 22.087 | 5 | −519.88487 |  | 0.0466 |
| VASP | r2scan+rvv10 | 600 | Cs12P4O16 | 21.500 | 5 | −519.95219 | −0.046 | 0.0123 |
| VASP | r2scan+rvv10 | 600 | Cs12P4O16 | 21.500 | 12 | −519.95267 | 0.006 | 0.0138 |
| VASP | r2scan+rvv10 (spin) | 500 | Cs4V2O7 | 21.893 | 8 | −209.68275 |  | 0.4219 |
| VASP | r2scan+rvv10 | 600 | Cs4V2O7 | 21.156 | 7 | −209.76407 | 0.011 | 0.0325 |
| VASP | r2scan+rvv10 | 600 | Cs4V2O7 | 21.156 | 25 | −209.76518 | −0.013 | 0.0304 |
| VASP | r2scan+rvv10 (spin) | 500 | Cs4Na2As2O8 | 19.263 | 8 | −217.26965 |  | 0.0680 |
| VASP | r2scan+rvv10 | 600 | Cs4Na2As2O8 | 18.787 | 6 | −217.29825 | −0.070 | 0.0391 |
| VASP | r2scan+rvv10 | 600 | Cs4Na2As2O8 | 18.787 | 25 | −217.29924 | −0.054 | 0.0381 |
